# Tests for magnetic moments: Be3V3Cu2IO12

The nominal charges in Be3V3Cu2IO12 are Be +2, V +5, Cu +2, I -1 and O -2.

Our DFT code, spin-polarised r²SCAN+U with U in eV of Cu 5.84, polymorph S12, seeded moments: free atoms (some lines and columns)
Crystal: 42 atoms, lattice volume = 656.707 Å³
Starting moments: Σ|m| = 4 μB on 4 of 42 sites
SCF iter   1: F=-73206.137511 eV  dr2=1.43e2  M=0.123 μB ∫|m|=0.373 μB
SCF iter   2: F=-73285.691384 eV  dr2=4.40e1  M=0.069 μB ∫|m|=0.388 μB
SCF iter  11: F=-73314.169862 eV  dr2=2.30e-2  M=2.000 μB ∫|m|=2.288 μB
SCF iter  21: F=-73314.239436 eV  dr2=1.05e-5  M=2.000 μB ∫|m|=2.298 μB
SCF converged after 21 iterations
Magnetization: 2.0000 μB (173.0000 up, 171.0000 down)
Absolute magnetization: 2.2699 μB (∫|ρ↑−ρ↓|, with the PAW one-centre terms)
E sigma→0 (E₀):  -73314.239436 eV

Our DFT code, spin-polarised r²SCAN+U with U in eV of Cu 5.84, polymorph S12, seeded moments: nominal charges (some lines and columns)
Crystal: 42 atoms, lattice volume = 656.707 Å³
Starting moments: Σ|m| = 3.8 μB on 4 of 42 sites
SCF iter   1: dr2=1.41e2  M=0.137 μB ∫|m|=0.571 μB
SCF iter   2: dr2=2.70e1  M=2.000 μB ∫|m|=2.549 μB
SCF iter  14: F=-73309.739707 eV  dr2=6.52e0  M=2.000 μB ∫|m|=2.420 μB
SCF iter  27: F=-73314.239402 eV  dr2=4.97e-6  M=2.000 μB ∫|m|=2.299 μB
SCF converged after 27 iterations
Magnetization: 2.0000 μB (173.0000 up, 171.0000 down)
Absolute magnetization: 2.2710 μB (∫|ρ↑−ρ↓|, with the PAW one-centre terms)
E sigma→0 (E₀):  -73314.239402 eV

Our DFT code, spin-polarised r²SCAN+U with U in eV of Cu 5.84, polymorph S12, seeded moments: last state (some lines and columns)
Crystal: 42 atoms, lattice volume = 656.707 Å³
Starting moments: Σ|m| = 1.29 μB on 2 of 42 sites
SCF iter   1: dr2=1.42e2  M=0.089 μB ∫|m|=0.217 μB
SCF iter   2: dr2=3.29e1  M=1.125 μB ∫|m|=1.297 μB
SCF iter   9: dr2=3.99e-2  M=2.000 μB ∫|m|=2.272 μB
SCF iter  17: F=-73314.239427 eV  dr2=1.52e-5  M=2.000 μB ∫|m|=2.300 μB
SCF converged after 17 iterations
Magnetization: 2.0000 μB (173.0000 up, 171.0000 down)
Absolute magnetization: 2.2715 μB (∫|ρ↑−ρ↓|, with the PAW one-centre terms)
E sigma→0 (E₀):  -73314.239427 eV

Our DFT code, spin-polarised r²SCAN+U with U in eV of Cu 6.43, polymorph S11 (state S10), seeded moments: free atoms (some lines and columns)
Crystal: 42 atoms, lattice volume = 646.027 Å³
Starting moments: Σ|m| = 4 μB on 4 of 42 sites
SCF iter   1: F=-73245.770798 eV  dr2=9.93e1  M=0.000 μB ∫|m|=0.336 μB
SCF iter   2: F=-73298.700036 eV  dr2=2.46e1  M=0.854 μB ∫|m|=1.017 μB
SCF iter  11: F=-73314.011908 eV  dr2=2.32e-2  M=2.000 μB ∫|m|=2.323 μB
SCF iter  20: F=-73314.098998 eV  dr2=2.60e-6  M=2.000 μB ∫|m|=2.296 μB
SCF converged after 20 iterations
Magnetization: 2.0000 μB (173.0000 up, 171.0000 down)
Absolute magnetization: 2.2683 μB (∫|ρ↑−ρ↓|, with the PAW one-centre terms)
E sigma→0 (E₀):  -73314.098998 eV

Our DFT code, spin-polarised r²SCAN+U with U in eV of Cu 6.43, polymorph S11 (state S10), seeded moments: nominal charges (some lines and columns)
Crystal: 42 atoms, lattice volume = 646.027 Å³
Starting moments: Σ|m| = 3.8 μB on 4 of 42 sites
SCF iter   1: dr2=9.74e1  M=0.000 μB ∫|m|=0.623 μB
SCF iter   2: dr2=1.83e1  M=2.000 μB ∫|m|=2.714 μB
SCF iter  12: F=-73313.678078 eV  dr2=5.63e-1  M=2.000 μB ∫|m|=2.638 μB
SCF iter  23: F=-73314.098993 eV  dr2=1.49e-5  M=2.000 μB ∫|m|=2.294 μB
SCF converged after 23 iterations
Magnetization: 2.0000 μB (173.0000 up, 171.0000 down)
Absolute magnetization: 2.2659 μB (∫|ρ↑−ρ↓|, with the PAW one-centre terms)
E sigma→0 (E₀):  -73314.098993 eV

Our DFT code, spin-polarised r²SCAN+U with U in eV of Cu 6.43, polymorph S11 (state S10), seeded moments: last state (some lines and columns)
Crystal: 42 atoms, lattice volume = 646.027 Å³
Starting moments: Σ|m| = 1.29 μB on 2 of 42 sites
SCF iter   1: dr2=9.89e1  M=0.000 μB ∫|m|=0.173 μB
SCF iter   2: dr2=1.97e1  M=2.000 μB ∫|m|=2.070 μB
SCF iter  10: F=-73314.092480 eV  dr2=1.13e-2  M=2.000 μB ∫|m|=2.287 μB
SCF iter  19: F=-73314.099007 eV  dr2=1.88e-6  M=2.000 μB ∫|m|=2.294 μB
SCF converged after 19 iterations
Magnetization: 2.0000 μB (173.0000 up, 171.0000 down)
Absolute magnetization: 2.2656 μB (∫|ρ↑−ρ↓|, with the PAW one-centre terms)
E sigma→0 (E₀):  -73314.099007 eV

Our DFT code, spin-polarised r²SCAN+U with U in eV of Cu 6.26, polymorph S19, seeded moments: free atoms (some lines and columns)
Crystal: 42 atoms, lattice volume = 649.903 Å³
Starting moments: Σ|m| = 4 μB on 4 of 42 sites
SCF iter   1: F=-73185.339234 eV  dr2=1.67e2  M=0.221 μB ∫|m|=0.438 μB
SCF iter   2: F=-73282.008518 eV  dr2=4.86e1  M=0.000 μB ∫|m|=0.353 μB
SCF iter  11: F=-73314.123061 eV  dr2=3.70e-2  M=2.000 μB ∫|m|=2.344 μB
SCF iter  20: F=-73314.165985 eV  dr2=6.07e-6  M=2.000 μB ∫|m|=2.301 μB
SCF converged after 20 iterations
Magnetization: 2.0000 μB (173.0000 up, 171.0000 down)
Absolute magnetization: 2.2717 μB (∫|ρ↑−ρ↓|, with the PAW one-centre terms)
E sigma→0 (E₀):  -73314.165985 eV

Our DFT code, spin-polarised r²SCAN+U with U in eV of Cu 6.26, polymorph S19, seeded moments: nominal charges (some lines and columns)
Crystal: 42 atoms, lattice volume = 649.903 Å³
Starting moments: Σ|m| = 3.8 μB on 4 of 42 sites
SCF iter   1: dr2=1.65e2  M=0.605 μB ∫|m|=0.902 μB
SCF iter   2: dr2=2.97e1  M=2.000 μB ∫|m|=2.233 μB
SCF iter  12: F=-73313.851122 eV  dr2=6.03e-1  M=2.000 μB ∫|m|=2.574 μB
SCF iter  23: F=-73314.165982 eV  dr2=1.14e-5  M=2.000 μB ∫|m|=2.300 μB
SCF converged after 23 iterations
Magnetization: 2.0000 μB (173.0000 up, 171.0000 down)
Absolute magnetization: 2.2716 μB (∫|ρ↑−ρ↓|, with the PAW one-centre terms)
E sigma→0 (E₀):  -73314.165982 eV

Our DFT code, spin-polarised r²SCAN+U with U in eV of Cu 6.26, polymorph S19, seeded moments: last state (some lines and columns)
Crystal: 42 atoms, lattice volume = 649.903 Å³
Starting moments: Σ|m| = 1.28 μB on 2 of 42 sites
SCF iter   1: dr2=1.66e2  M=0.192 μB ∫|m|=0.304 μB
SCF iter   2: dr2=2.86e1  M=1.991 μB ∫|m|=2.054 μB
SCF iter  11: F=-73314.162490 eV  dr2=5.48e-3  M=2.000 μB ∫|m|=2.299 μB
SCF iter  21: F=-73314.165984 eV  dr2=6.56e-6  M=2.000 μB ∫|m|=2.300 μB
SCF converged after 21 iterations
Magnetization: 2.0000 μB (173.0000 up, 171.0000 down)
Absolute magnetization: 2.2716 μB (∫|ρ↑−ρ↓|, with the PAW one-centre terms)
E sigma→0 (E₀):  -73314.165984 eV

Our DFT code, spin-polarised r²SCAN+U with U in eV of Cu 3.52, polymorph S2, seeded moments: free atoms (some lines and columns)
Crystal: 42 atoms, lattice volume = 605.801 Å³
Starting moments: Σ|m| = 4.49 μB on 6 of 42 sites
SCF iter   1: F=-73243.122192 eV  dr2=1.01e2  M=0.003 μB ∫|m|=0.370 μB
SCF iter   2: F=-73299.482505 eV  dr2=2.38e1  M=2.000 μB ∫|m|=2.314 μB
SCF iter   9: F=-73315.693289 eV  dr2=1.19e-1  M=4.000 μB ∫|m|=4.460 μB
SCF iter  16: F=-73315.758490 eV  dr2=2.68e-5  M=4.000 μB ∫|m|=4.479 μB
SCF converged after 16 iterations
Magnetization: 4.0000 μB (174.0000 up, 170.0000 down)
Absolute magnetization: 4.4485 μB (∫|ρ↑−ρ↓|, with the PAW one-centre terms)
E sigma→0 (E₀):  -73315.758490 eV

Our DFT code, spin-polarised r²SCAN+U with U in eV of Cu 3.52, polymorph S2, seeded moments: nominal charges (some lines and columns)
Crystal: 42 atoms, lattice volume = 605.801 Å³
Starting moments: Σ|m| = 4.29 μB on 6 of 42 sites
SCF iter   1: dr2=9.93e1  M=0.118 μB ∫|m|=0.528 μB
SCF iter   2: dr2=1.88e1  M=4.000 μB ∫|m|=4.086 μB
SCF iter  13: F=-73315.474315 eV  dr2=5.10e-2  M=4.000 μB ∫|m|=4.389 μB
SCF iter  25: F=-73315.758480 eV  dr2=1.45e-5  M=4.000 μB ∫|m|=4.479 μB
SCF converged after 25 iterations
Magnetization: 4.0000 μB (174.0000 up, 170.0000 down)
Absolute magnetization: 4.4483 μB (∫|ρ↑−ρ↓|, with the PAW one-centre terms)
E sigma→0 (E₀):  -73315.758480 eV

Our DFT code, spin-polarised r²SCAN+U with U in eV of Cu 3.52, polymorph S2, seeded moments: last state (some lines and columns)
Crystal: 42 atoms, lattice volume = 605.801 Å³
Starting moments: Σ|m| = 2.68 μB on 6 of 42 sites
SCF iter   1: dr2=1.00e2  M=0.003 μB ∫|m|=0.299 μB
SCF iter   2: dr2=1.49e1  M=3.831 μB ∫|m|=3.905 μB
SCF iter   9: dr2=8.04e-3  M=4.000 μB ∫|m|=4.441 μB
SCF iter  16: F=-73315.758491 eV  dr2=9.27e-6  M=4.000 μB ∫|m|=4.480 μB
SCF converged after 16 iterations
Magnetization: 4.0000 μB (174.0000 up, 170.0000 down)
Absolute magnetization: 4.4495 μB (∫|ρ↑−ρ↓|, with the PAW one-centre terms)
E sigma→0 (E₀):  -73315.758491 eV

Our DFT code, spin-polarised r²SCAN+U with U in eV of Cu 3.51, polymorph S3, seeded moments: free atoms (some lines and columns)
Crystal: 42 atoms, lattice volume = 614.446 Å³
Starting moments: Σ|m| = 4.38 μB on 6 of 42 sites
SCF iter   1: F=-73234.394125 eV  dr2=1.10e2  M=1.140 μB ∫|m|=1.310 μB
SCF iter   2: F=-73296.405346 eV  dr2=2.99e1  M=3.172 μB ∫|m|=3.273 μB
SCF iter  12: F=-73315.604216 eV  dr2=7.77e-2  M=4.000 μB ∫|m|=4.481 μB
SCF iter  22: F=-73315.646469 eV  dr2=7.45e-6  M=4.000 μB ∫|m|=4.513 μB
SCF converged after 22 iterations
Magnetization: 4.0000 μB (174.0000 up, 170.0000 down)
Absolute magnetization: 4.4708 μB (∫|ρ↑−ρ↓|, with the PAW one-centre terms)
E sigma→0 (E₀):  -73315.646469 eV

Our DFT code, spin-polarised r²SCAN+U with U in eV of Cu 3.51, polymorph S3, seeded moments: nominal charges (some lines and columns)
Crystal: 42 atoms, lattice volume = 614.446 Å³
Starting moments: Σ|m| = 4.18 μB on 6 of 42 sites
SCF iter   1: dr2=1.09e2  M=1.242 μB ∫|m|=1.487 μB
SCF iter   2: dr2=1.92e1  M=4.000 μB ∫|m|=4.097 μB
SCF iter  12: F=-73314.818428 eV  dr2=1.80e-1  M=4.000 μB ∫|m|=4.393 μB
SCF iter  23: F=-73315.646463 eV  dr2=1.06e-5  M=4.000 μB ∫|m|=4.513 μB
SCF converged after 23 iterations
Magnetization: 4.0000 μB (174.0000 up, 170.0000 down)
Absolute magnetization: 4.4706 μB (∫|ρ↑−ρ↓|, with the PAW one-centre terms)
E sigma→0 (E₀):  -73315.646463 eV

Our DFT code, spin-polarised r²SCAN+U with U in eV of Cu 3.51, polymorph S3, seeded moments: last state (some lines and columns)
Crystal: 42 atoms, lattice volume = 614.446 Å³
Starting moments: Σ|m| = 2.62 μB on 6 of 42 sites
SCF iter   1: dr2=1.11e2  M=0.992 μB ∫|m|=1.136 μB
SCF iter   2: dr2=1.91e1  M=3.999 μB ∫|m|=4.090 μB
SCF iter   9: dr2=1.94e-2  M=4.000 μB ∫|m|=4.479 μB
SCF iter  17: F=-73315.646470 eV  dr2=4.42e-6  M=4.000 μB ∫|m|=4.513 μB
SCF converged after 17 iterations
Magnetization: 4.0000 μB (174.0000 up, 170.0000 down)
Absolute magnetization: 4.4708 μB (∫|ρ↑−ρ↓|, with the PAW one-centre terms)
E sigma→0 (E₀):  -73315.646470 eV

Our DFT code, spin-polarised r²SCAN+U with U in eV of Cu 3.42, polymorph S4, seeded moments: free atoms (some lines and columns)
Crystal: 42 atoms, lattice volume = 612.535 Å³
Starting moments: Σ|m| = 4.44 μB on 6 of 42 sites
SCF iter   1: F=-73243.105835 eV  dr2=1.01e2  M=0.000 μB ∫|m|=0.370 μB
SCF iter   2: F=-73299.549297 eV  dr2=2.35e1  M=1.999 μB ∫|m|=2.295 μB
SCF iter  10: F=-73315.633086 eV  dr2=5.82e-2  M=4.000 μB ∫|m|=4.444 μB
SCF iter  19: F=-73315.702759 eV  dr2=1.21e-5  M=4.000 μB ∫|m|=4.456 μB
SCF converged after 19 iterations
Magnetization: 4.0000 μB (174.0000 up, 170.0000 down)
Absolute magnetization: 4.4282 μB (∫|ρ↑−ρ↓|, with the PAW one-centre terms)
E sigma→0 (E₀):  -73315.702759 eV

Our DFT code, spin-polarised r²SCAN+U with U in eV of Cu 3.42, polymorph S4, seeded moments: nominal charges (some lines and columns)
Crystal: 42 atoms, lattice volume = 612.535 Å³
Starting moments: Σ|m| = 4.24 μB on 6 of 42 sites
SCF iter   1: dr2=9.99e1  M=0.008 μB ∫|m|=0.499 μB
SCF iter   2: dr2=1.90e1  M=4.000 μB ∫|m|=4.085 μB
SCF iter  13: F=-73315.484279 eV  dr2=3.29e-2  M=4.000 μB ∫|m|=4.380 μB
SCF iter  24: F=-73315.702744 eV  dr2=1.64e-5  M=4.000 μB ∫|m|=4.456 μB
SCF converged after 24 iterations
Magnetization: 4.0000 μB (174.0000 up, 170.0000 down)
Absolute magnetization: 4.4280 μB (∫|ρ↑−ρ↓|, with the PAW one-centre terms)
E sigma→0 (E₀):  -73315.702744 eV

Our DFT code, spin-polarised r²SCAN+U with U in eV of Cu 3.42, polymorph S4, seeded moments: last state (some lines and columns)
Crystal: 42 atoms, lattice volume = 612.535 Å³
Starting moments: Σ|m| = 2.67 μB on 6 of 42 sites
SCF iter   1: dr2=1.00e2  M=0.000 μB ∫|m|=0.300 μB
SCF iter   2: dr2=1.46e1  M=3.843 μB ∫|m|=3.914 μB
SCF iter   9: dr2=8.77e-3  M=4.000 μB ∫|m|=4.421 μB
SCF iter  16: F=-73315.702758 eV  dr2=7.97e-6  M=4.000 μB ∫|m|=4.457 μB
SCF converged after 16 iterations
Magnetization: 4.0000 μB (174.0000 up, 170.0000 down)
Absolute magnetization: 4.4289 μB (∫|ρ↑−ρ↓|, with the PAW one-centre terms)
E sigma→0 (E₀):  -73315.702758 eV

Our DFT code, spin-polarised r²SCAN+U with U in eV of Cu 5.95, polymorph S6, seeded moments: free atoms (some lines and columns)
Crystal: 42 atoms, lattice volume = 645.684 Å³
Starting moments: Σ|m| = 4 μB on 4 of 42 sites
SCF iter   1: F=-73207.927799 eV  dr2=1.41e2  M=0.119 μB ∫|m|=0.351 μB
SCF iter   2: F=-73297.184626 eV  dr2=2.73e1  M=1.201 μB ∫|m|=1.401 μB
SCF iter  11: F=-73314.152188 eV  dr2=4.73e-3  M=2.000 μB ∫|m|=2.299 μB
SCF iter  20: F=-73314.223177 eV  dr2=2.15e-6  M=2.000 μB ∫|m|=2.295 μB
SCF converged after 20 iterations
Magnetization: 2.0000 μB (173.0000 up, 171.0000 down)
Absolute magnetization: 2.2675 μB (∫|ρ↑−ρ↓|, with the PAW one-centre terms)
E sigma→0 (E₀):  -73314.223177 eV

Our DFT code, spin-polarised r²SCAN+U with U in eV of Cu 5.95, polymorph S6, seeded moments: nominal charges (some lines and columns)
Crystal: 42 atoms, lattice volume = 645.684 Å³
Starting moments: Σ|m| = 3.8 μB on 4 of 42 sites
SCF iter   1: dr2=1.39e2  M=0.179 μB ∫|m|=0.558 μB
SCF iter   2: dr2=2.94e1  M=2.000 μB ∫|m|=2.604 μB
SCF iter  11: F=-73308.552100 eV  dr2=3.60e0  M=2.000 μB ∫|m|=2.753 μB
SCF iter  21: F=-73314.223183 eV  dr2=1.10e-6  M=2.000 μB ∫|m|=2.293 μB
SCF converged after 21 iterations
Magnetization: 2.0000 μB (173.0000 up, 171.0000 down)
Absolute magnetization: 2.2654 μB (∫|ρ↑−ρ↓|, with the PAW one-centre terms)
E sigma→0 (E₀):  -73314.223183 eV

Our DFT code, spin-polarised r²SCAN+U with U in eV of Cu 5.95, polymorph S6, seeded moments: last state (some lines and columns)
Crystal: 42 atoms, lattice volume = 645.684 Å³
Starting moments: Σ|m| = 1.29 μB on 2 of 42 sites
SCF iter   1: dr2=1.40e2  M=0.095 μB ∫|m|=0.208 μB
SCF iter   2: dr2=2.42e1  M=2.000 μB ∫|m|=2.068 μB
SCF iter  10: F=-73314.218164 eV  dr2=1.37e-2  M=2.000 μB ∫|m|=2.286 μB
SCF iter  18: F=-73314.223180 eV  dr2=7.24e-6  M=2.000 μB ∫|m|=2.293 μB
SCF converged after 18 iterations
Magnetization: 2.0000 μB (173.0000 up, 171.0000 down)
Absolute magnetization: 2.2653 μB (∫|ρ↑−ρ↓|, with the PAW one-centre terms)
E sigma→0 (E₀):  -73314.223180 eV

Our DFT code, spin-polarised r²SCAN+U with U in eV of Cu 3.5, polymorph S7, seeded moments: free atoms (some lines and columns)
Crystal: 42 atoms, lattice volume = 578.730 Å³
Starting moments: Σ|m| = 4.48 μB on 6 of 42 sites
SCF iter   1: F=-73253.425643 eV  dr2=8.89e1  M=0.015 μB ∫|m|=0.374 μB
SCF iter   2: F=-73308.909220 eV  dr2=1.27e1  M=2.923 μB ∫|m|=2.993 μB
SCF iter  12: F=-73315.479373 eV  dr2=4.24e-2  M=4.000 μB ∫|m|=4.404 μB
SCF iter  22: F=-73315.511541 eV  dr2=1.81e-5  M=4.000 μB ∫|m|=4.395 μB
SCF converged after 22 iterations
Magnetization: 4.0000 μB (174.0000 up, 170.0000 down)
Absolute magnetization: 4.3734 μB (∫|ρ↑−ρ↓|, with the PAW one-centre terms)
E sigma→0 (E₀):  -73315.511541 eV

Our DFT code, spin-polarised r²SCAN+U with U in eV of Cu 3.5, polymorph S7, seeded moments: nominal charges (some lines and columns)
Crystal: 42 atoms, lattice volume = 578.730 Å³
Starting moments: Σ|m| = 4.28 μB on 6 of 42 sites
SCF iter   1: dr2=8.73e1  M=0.219 μB ∫|m|=0.624 μB
SCF iter   2: dr2=1.48e1  M=4.000 μB ∫|m|=4.068 μB
SCF iter  11: F=-73315.329486 eV  dr2=5.68e-2  M=4.000 μB ∫|m|=4.330 μB
SCF iter  20: F=-73315.511491 eV  dr2=7.49e-6  M=4.000 μB ∫|m|=4.395 μB
SCF converged after 20 iterations
Magnetization: 4.0000 μB (174.0000 up, 170.0000 down)
Absolute magnetization: 4.3738 μB (∫|ρ↑−ρ↓|, with the PAW one-centre terms)
E sigma→0 (E₀):  -73315.511491 eV

Our DFT code, spin-polarised r²SCAN+U with U in eV of Cu 3.5, polymorph S7, seeded moments: last state (some lines and columns)
Crystal: 42 atoms, lattice volume = 578.730 Å³
Starting moments: Σ|m| = 2.67 μB on 6 of 42 sites
SCF iter   1: dr2=8.86e1  M=0.011 μB ∫|m|=0.291 μB
SCF iter   2: dr2=1.23e1  M=4.000 μB ∫|m|=4.052 μB
SCF iter   8: dr2=1.22e-2  M=4.000 μB ∫|m|=4.328 μB
SCF iter  15: F=-73315.511537 eV  dr2=1.89e-5  M=4.000 μB ∫|m|=4.395 μB
SCF converged after 15 iterations
Magnetization: 4.0000 μB (174.0000 up, 170.0000 down)
Absolute magnetization: 4.3740 μB (∫|ρ↑−ρ↓|, with the PAW one-centre terms)
E sigma→0 (E₀):  -73315.511537 eV

Our DFT code, spin-polarised r²SCAN+U with U in eV of Cu 3.45, polymorph S9, seeded moments: free atoms (some lines and columns)
Crystal: 42 atoms, lattice volume = 600.553 Å³
Starting moments: Σ|m| = 4.43 μB on 6 of 42 sites
SCF iter   1: F=-73244.024929 eV  dr2=9.94e1  M=0.000 μB ∫|m|=0.366 μB
SCF iter   2: F=-73307.435871 eV  dr2=1.47e1  M=3.238 μB ∫|m|=3.333 μB
SCF iter  12: F=-73315.561485 eV  dr2=1.17e-1  M=4.000 μB ∫|m|=4.448 μB
SCF iter  22: F=-73315.619030 eV  dr2=1.85e-5  M=4.000 μB ∫|m|=4.446 μB
SCF converged after 22 iterations
Magnetization: 4.0000 μB (174.0000 up, 170.0000 down)
Absolute magnetization: 4.4144 μB (∫|ρ↑−ρ↓|, with the PAW one-centre terms)
E sigma→0 (E₀):  -73315.619030 eV

Our DFT code, spin-polarised r²SCAN+U with U in eV of Cu 3.45, polymorph S9, seeded moments: nominal charges (some lines and columns)
Crystal: 42 atoms, lattice volume = 600.553 Å³
Starting moments: Σ|m| = 4.23 μB on 6 of 42 sites
SCF iter   1: dr2=9.89e1  M=0.003 μB ∫|m|=0.445 μB
SCF iter   2: dr2=1.97e1  M=4.000 μB ∫|m|=4.074 μB
SCF iter  13: F=-73315.273951 eV  dr2=2.15e-1  M=4.000 μB ∫|m|=4.331 μB
SCF iter  24: F=-73315.619031 eV  dr2=1.26e-5  M=4.000 μB ∫|m|=4.446 μB
SCF converged after 24 iterations
Magnetization: 4.0000 μB (174.0000 up, 170.0000 down)
Absolute magnetization: 4.4143 μB (∫|ρ↑−ρ↓|, with the PAW one-centre terms)
E sigma→0 (E₀):  -73315.619031 eV

Our DFT code, spin-polarised r²SCAN+U with U in eV of Cu 3.45, polymorph S9, seeded moments: last state (some lines and columns)
Crystal: 42 atoms, lattice volume = 600.553 Å³
Starting moments: Σ|m| = 2.6 μB on 6 of 42 sites
SCF iter   1: dr2=9.91e1  M=0.000 μB ∫|m|=0.278 μB
SCF iter   2: dr2=1.36e1  M=4.000 μB ∫|m|=4.073 μB
SCF iter   9: dr2=5.22e-3  M=4.000 μB ∫|m|=4.384 μB
SCF iter  17: F=-73315.619034 eV  dr2=3.08e-6  M=4.000 μB ∫|m|=4.447 μB
SCF converged after 17 iterations
Magnetization: 4.0000 μB (174.0000 up, 170.0000 down)
Absolute magnetization: 4.4155 μB (∫|ρ↑−ρ↓|, with the PAW one-centre terms)
E sigma→0 (E₀):  -73315.619034 eV
